# Powder patterns and thermal motion: Na9CaCu9Hg6Pd2Br36, polymorph F2

DFT here is VASP in r²SCAN+rVV10.

The nominal charges in Na9CaCu9Hg6Pd2Br36 are Na +1, Ca +2, Cu +1, Hg +2, Pd +2 and Br -1.

Conventional cell of polymorph F2 at 300 K, from DFT's static cell and the learned potential's expansion by zero-point and thermal motion together
Polymorph F2's values are those of ordering F2-1 (P1, 63 atoms) alone. It stands for 100% of the weight at 300 K, which is its own and that of any other orderings that weren't calculated and are assigned to it. It is periodic, so disorder among the sites isn't included.
| Space group | a (Å) | b | c | α (°) | β | γ |
| --- | --- | --- | --- | --- | --- | --- |
| P1 | 11.967 | 12.557 | 14.185 | 105.5 | 105.2 | 110.9 |

Its highest X-ray peaks from 2θ = 3.1° to 70°, simulated for a wavelength of 1.5406 Å and lines 0.12° wide, each given by the reflection that adds the most at its top
| h k l | d (Å) | 2θ (°) | Peak's height (highest = 100) |
| --- | --- | --- | --- |
| 1 0 1 | 6.739 | 13.13 | 100 |
| 1 0 −2 | 6.655 | 13.29 | 70 |
| 1 3 −2 | 3.337 | 26.69 | 72 |
| −1 3 2 | 3.000 | 29.76 | 61 |
| 4 0 −2 | 2.795 | 32.00 | 86 |
| 2 −6 2 | 2.092 | 43.21 | 81 |

Mean square displacements in F2 at 300 K, in the learned potential (Å²)
| Na | Ca | Cu | Br | Pd | Hg |
| --- | --- | --- | --- | --- | --- |
| 0.0367 | 0.0230 | 0.0517 | 0.0320 | 0.0216 | 0.0426 |

Limits and warnings
Texture, absorption, anomalous scattering and diffuse scattering are left out.
The peaks' angles have no error bar, since the learned potential's relaxed structure is too far from DFT's for their lines to be compared.
Each ordering is periodic, so lines that come only from its order would be weaker, broader or absent in a disordered sample.
Neutrons are strongly absorbed by natural Hg, and that absorption is left out.
For these phonons DFT's structure of F2 was relaxed afresh in the learned potential, which changed it by 0.6% in volume and up to 0.98 Å in an atom's place. Only the thermal motion and expansion come from the result, which can differ from the search's structure too.
In F2 50% of the rms force at 300 K isn't harmonic, so its values at that temperature and above are rough.
No separate long-range electric term is added to the phonons, so the splitting of longitudinal from transverse optical modes is missing at Γ and rough near it.
